# Excerpts of the magnetic runs: SrEuCdSe3O9 (part 2 of 3)

These runs are our DFT code's, and start from VASP's structure. Unless another functional is named they are based on r²SCAN, with a Hubbard U where the polymorph has one.

The nominal charges in SrEuCdSe3O9 are Sr +2, Eu +2, Cd +2, Se +4 and O -2.



Our DFT code, high-frequency dielectric tensor by linear response in HSE06, polymorph S688, and the hybrid's share of exact exchange
  3.410   -0.166   -0.090
 -0.166    3.472   -0.103
 -0.090   -0.103    3.510
3 / trace = 3 / 10.391 = 0.289

On the structure relaxed in r2SCAN+EpsX+D4, polymorph S688 (60 atoms, P1, 14.465 Å³ an atom). The gaps are between the points of a coarse k-mesh, and so are upper limits
method and order              E (eV)         gap (eV)  net moment (μB)  moments (μB)
r2SCAN+EpsX+D4, lowest order  -168594.32121  4.022     28.0             Eu +6.84,+6.84,+6.83,+6.85
HSE06+D4, lowest order        -168375.8662   2.447     28.0             Eu +6.80,+6.80,+6.80,+6.81

The lowest order's own cell after that relaxation, and its moments over 0.3 μB, polymorph S688
a =   8.6465  -0.0284   0.0144  (Å; length 8.647)
b =  -1.6360  10.0016  -0.0198  (Å; length 10.135)
c =  -0.4735  -3.1064  10.0458  (Å; length 10.526)
element  fractional position   moment (μB)
Eu       0.3422 0.6328 0.9575  +6.83
Eu       0.6861 0.3061 0.6261  +6.84
Eu       0.6595 0.3688 0.0402  +6.83
Eu       0.9874 0.0270 0.7019  +6.85

Starting structure, polymorph S790 (state S776), as r²SCAN+rVV10 relaxed it
atoms  volume (Å³ an atom)
60     14.563

Our DFT code, linear response in r²SCAN+U, polymorph S790, in a first state, with U in = Eu 4.0 eV, cell repeated 1×1×1
Crystal: 60 atoms, lattice volume = 873.788 Å³
Eu (atom 56 and its equivalents): n₀ = 6.9936, χ₀ = -0.0182 eV⁻¹, χ = -0.0159 eV⁻¹, U = 8.187 eV
Eu (atom 57 and its equivalents): n₀ = 6.9929, χ₀ = -0.0201 eV⁻¹, χ = -0.0173 eV⁻¹, U = 8.037 eV
Eu (atom 58 and its equivalents): n₀ = 6.9945, χ₀ = -0.0182 eV⁻¹, χ = -0.0159 eV⁻¹, U = 7.814 eV
Eu (atom 59 and its equivalents): n₀ = 6.9961, χ₀ = -0.0146 eV⁻¹, χ = -0.0132 eV⁻¹, U = 7.139 eV

Mean energy of the shell's filled levels (eV), polymorph S790, and the U at which r²SCAN+U meets HSE06: U in + (HSE06 − at U in) / (at U in + 1 − at U in)
element  measured from                      HSE06  at U in  at U in + 1  U (eV)
Eu       the mean of the filled O p levels  6.217  5.312    4.869        1.95

Our DFT code, linear response in r²SCAN+U, polymorph S790, in the lowest state of an earlier search, with U in = Eu 1.95 eV, cell repeated 1×1×1
Crystal: 60 atoms, lattice volume = 873.788 Å³
Eu (atom 56 and its equivalents): n₀ = 6.9737, χ₀ = -0.0576 eV⁻¹, χ = -0.0382 eV⁻¹, U = 8.839 eV
Eu (atom 57 and its equivalents): n₀ = 6.9685, χ₀ = -0.0750 eV⁻¹, χ = -0.0459 eV⁻¹, U = 8.472 eV
Eu (atom 58 and its equivalents): n₀ = 6.9731, χ₀ = -0.0634 eV⁻¹, χ = -0.0411 eV⁻¹, U = 8.559 eV
Eu (atom 59 and its equivalents): n₀ = 6.9797, χ₀ = -0.0454 eV⁻¹, χ = -0.0328 eV⁻¹, U = 8.505 eV

Our DFT code, linear response in r²SCAN+U, polymorph S790, in the lowest state of an earlier search, with U in = Eu 8.59 eV, cell repeated 1×1×1
Crystal: 60 atoms, lattice volume = 873.788 Å³
Eu (atom 56 and its equivalents): n₀ = 7.0042, χ₀ = -0.0050 eV⁻¹, χ = -0.0049 eV⁻¹, U = 4.242 eV
Eu (atom 57 and its equivalents): n₀ = 7.0045, χ₀ = -0.0050 eV⁻¹, χ = -0.0049 eV⁻¹, U = 3.545 eV
Eu (atom 58 and its equivalents): n₀ = 7.0048, χ₀ = -0.0048 eV⁻¹, χ = -0.0047 eV⁻¹, U = 2.999 eV
Eu (atom 59 and its equivalents): n₀ = 7.0044, χ₀ = -0.0042 eV⁻¹, χ = -0.0042 eV⁻¹, U = 1.846 eV

Mean energy of the shell's filled levels (eV), polymorph S790, and the U at which r²SCAN+U meets HSE06: U in + (HSE06 − at U in) / (at U in + 1 − at U in)
element  measured from                      HSE06  at U in  at U in + 1  U (eV)
Eu       the mean of the filled O p levels  6.217  3.153    2.664        2.32

Our DFT code, linear response in r²SCAN+U, polymorph S790, in the lowest state of the search below, with U in = Eu 2.32 eV, cell repeated 1×1×1
Crystal: 60 atoms, lattice volume = 873.788 Å³
Eu (atom 56 and its equivalents): n₀ = 6.9790, χ₀ = -0.0446 eV⁻¹, χ = -0.0320 eV⁻¹, U = 8.845 eV
Eu (atom 57 and its equivalents): n₀ = 6.9753, χ₀ = -0.0562 eV⁻¹, χ = -0.0380 eV⁻¹, U = 8.527 eV
Eu (atom 58 and its equivalents): n₀ = 6.9790, χ₀ = -0.0481 eV⁻¹, χ = -0.0340 eV⁻¹, U = 8.569 eV
Eu (atom 59 and its equivalents): n₀ = 6.9842, χ₀ = -0.0351 eV⁻¹, χ = -0.0271 eV⁻¹, U = 8.388 eV

U by element, polymorph S790. The U used comes from the state before the last search, as the mean over that element's sites, and the last column is how far it moves when recalculated in that search's lowest state
element  U used (eV)  from              change (eV)
Eu       2.32         matched to HSE06  6.26
Eu's change is to a value by linear response, so it mixes two definitions of U

Occupation-matrix control in r²SCAN+U, polymorph S790, Eu with 7 electrons: 1 of 1 starts converged (its two orbital bases give 1 distinct high-spin filling), and the lowest 1 are listed
start                                              above lowest (eV an ion)  gap (eV)  moments (μB)
↑ x3 y3 z3 x(y2-z2) y(z2-x2) z(x2-y2) xyz, ↓ none  0.0000                    0.73      Eu |m| 6.74 to 6.78

Our DFT code, U-ramping in r²SCAN+U, polymorph S790 (some columns)
ramp step   1: up U = 0.0000 eV  F+E_penalty+E_count = -168628.63826733 eV  (n_scf = 45, accepted)
ramp step   2: up U = 0.2500 eV  F+E_penalty+E_count = -168628.57346561 eV  (n_scf = 14, accepted)
ramp step   3: up U = 0.5000 eV  F+E_penalty+E_count = -168628.51367665 eV  (n_scf = 13, accepted)
ramp step   4: up U = 1.0000 eV  F+E_penalty+E_count = -168628.40761428 eV  (n_scf = 14, accepted)
ramp step   5: up U = 1.5000 eV  F+E_penalty+E_count = -168628.31702964 eV  (n_scf = 13, accepted)
ramp step   6: up U = 2.2500 eV  F+E_penalty+E_count = -168628.20372292 eV  (n_scf = 13, accepted)
ramp step   7: up U = 2.3200 eV  F+E_penalty+E_count = -168628.19426406 eV  (n_scf = 10, accepted)

The routes to the ground state at that U, polymorph S790. Each is named for its start, which the run is free to leave. The fillings tried have the nominal charge's count of electrons, or one within an electron of it. Where none of them beat the state that the search began with, an element's lowest filling is that state's
route                          E (eV)         gap (eV)  moments (μB)
lowest of all                  -168628.19426  0.733     Eu +6.74,+6.77,+6.77,+6.78
each element's lowest filling  -168628.19426  0.732     Eu +6.74,+6.77,+6.77,+6.78
Our code's search              -168628.19426  0.732     Eu +6.74,+6.77,+6.77,+6.78
U-ramping                      -168628.19426  0.733     Eu +6.74,+6.77,+6.77,+6.78

The state that goes on, after relaxation of the cell and atoms in r²SCAN+U+D4, polymorph S790
state      atoms  volume (Å³ an atom)  space group  E (eV)         gap (eV)  moments (μB)
filling 1  60     14.756               P1           -168633.58186  1.095     Eu +6.75,+6.80,+6.80,+6.80

The primitive cell to which the supercells and wavevectors below refer, and its spins, polymorph S790
a =   6.5494   0.0107   0.0073  (Å; length 6.549)
b =   2.8377   9.8605   0.0036  (Å; length 10.261)
c =   1.9466   0.9131  13.7179  (Å; length 13.885)
element  fractional position   moment (μB)
Eu       0.7823 0.1923 0.2326  +6.75
Eu       0.1910 0.1349 0.4440  +6.79
Eu       0.8085 0.8671 0.0573  +6.80
Eu       0.8061 0.5352 0.3969  +6.80

Collinear spin orders in r²SCAN+U, polymorph S790: the lowest 14 of 33, each against parallel spins in its own supercell (rows of the matrix on the primitive cell)
supercell    spins     above parallel (meV a primitive cell)  gap (eV)
100/010/002  uuuudddd  0.007                                  1.10
100/011/002  uuuudddd  0.261                                  1.10
100/011/002  uududdud  0.293                                  1.10
100/010/001  uudu      0.375                                  1.10
100/011/002  uudddduu  0.604                                  1.10
110/020/001  uduududd  0.641                                  1.10
101/010/002  uduududd  0.673                                  1.10
200/010/001  uduududd  0.675                                  1.10
110/020/001  uudddduu  0.758                                  1.10
110/020/001  udduduud  0.776                                  1.10
200/010/001  udduduud  0.818                                  1.10
101/010/002  udduduud  0.818                                  1.10
100/011/002  udddduuu  0.829                                  1.10
100/010/001  uuud      0.846                                  1.10

The order that is called the lowest from here on, polymorph S790
uuuu in 100/010/001

Heisenberg fit, E = −Σ J s·s′ over pairs of unit spins within 9.5 Å, polymorph S790: 33 orders, rms energy 0.902 meV, rms miss of an order that is left out 0.023 meV
pair   distance (Å)  pairs a cell  J (meV)         error (meV)
Eu–Eu  4.14–4.22     2             0.165           0.002
Eu–Eu  4.28–4.28     1             0.042           0.003
Eu–Eu  4.43–4.43     1             0.052           0.003
Eu–Eu  4.65–4.66     1             0.110           0.003
Eu–Eu  5.53–5.53     1             0.072           0.003
Eu–Eu  6.39–6.44     2             0.037           0.002
Eu–Eu  6.55–6.59     6             0.019           0.001
Eu–Eu  6.84–6.86     2             0.014           0.002
Eu–Eu  7.14–7.14     1             0.014           0.002
Eu–Eu  7.30–7.39     2             -0.001          0.002
Eu–Eu  8.34–8.42     2             0.006           0.002
Eu–Eu  8.47–8.47     1             0.002           0.002
Eu–Eu  8.70–8.79     4             0.002           0.001
Eu–Eu  8.91–8.94     2             0.002           0.002
Eu–Eu  9.04–9.04     1             not determined
Eu–Eu  9.23–9.23     1             not determined




Classical Monte Carlo on the fitted couplings, without anisotropy, polymorph S790. Those that aren't determined keep the damped fit's own values. The order parameter m is the root of the spins' share in their strongest wavevector, and the other columns are the largest cell's. χ is from the net moment's mean square with nothing subtracted, so in a cell with a net moment it grows with the cell
T (K)  m, 512 spins  m, 960 spins  m, 3360 spins  C (k_B a spin)  χ (μB/T a spin)  net moment / saturation  wavevector
0.171  0.836         0.895         0.909          1.09            1.67e+05         0.909                    0 0 0
0.227  0.797         0.850         0.775          1.04            9.18e+04         0.775                    0 0 0
0.302  0.713         0.795         0.814          1.45            7.6e+04          0.813                    0 0 0
0.4    0.685         0.715         0.729          0.98            4.6e+04          0.729                    0 0 0
0.531  0.615         0.617         0.644          1.16            2.7e+04          0.642                    0 0 0
0.705  0.527         0.524         0.462          1.23            7.68e+03         0.374                    0 0 0
0.936  0.400         0.356         0.239          1.56            752              0.132                    0 0 0.167
1.24   0.248         0.192         0.117          0.89            80.2             0.049                    0 0 0.167
1.65   0.195         0.153         0.089          0.50            29.9             0.034                    0 0.1 0.5
2.04   0.182         0.138         0.080          0.33            15.2             0.027                    0 0 0.333

Peaks in that Monte Carlo, polymorph S790
spins  peak of m's variance (K)  maximum of smoothed C (K)  its height (k_B a spin)
512    0.31                      0.936                      1.38
960    0.42                      0.936                      1.60
3360   0.57                      0.872                      1.55
peak of m's variance for 8 sets of couplings drawn from the fit's errors, each cooled through half as many temperatures, 512 spins (K): 0.32, 0.13, 0.29, 0.54, 0.29, 0.3, 0.32, 0.3
their standard deviation (K): 0.11
m at the lowest temperature (0.0447 K), from the smallest cell to the largest: 0.962, 0.969, 0.970
the largest cell's strongest wavevector at the 36 temperatures below the peak: 0 0 0 at 36
its highest m there: 0.970

The lowest order after its own relaxation in r²SCAN+U+D4, polymorph S790
state         atoms  volume (Å³ an atom)  space group  E (eV)         gap (eV)  moments (μB)
lowest order  60     14.756               P1           -168633.58186  1.095     Eu +6.75,+6.80,+6.80,+6.80



Our DFT code, the lowest of the runs with spin–orbit coupling, polymorph S790. Fully relativistic potentials give this energy a zero of its own
Magnetization: |M| = 27.9012 μB,  M = (-3.4179, -12.7816, +24.5648) μB
E sigma→0 (E₀):  -168465.393191 eV
--- Hubbard shell moments (per corrected site; Tr N in electrons; μ in μ_B) ---
  shell 0 (Eu): Tr N=6.9833  μ_S=(-0.8474, -3.1684, +6.0892)  μ_L=(+0.0025, +0.0037, -0.0049)  μ=(-0.8449, -3.1646, +6.0843)
  shell 1 (Eu): Tr N=6.9857  μ_S=(-0.8478, -3.1707, +6.0936)  μ_L=(-0.0007, +0.0011, -0.0046)  μ=(-0.8486, -3.1696, +6.0890)
  shell 2 (Eu): Tr N=6.9868  μ_S=(-0.8480, -3.1712, +6.0945)  μ_L=(-0.0007, +0.0009, -0.0040)  μ=(-0.8486, -3.1703, +6.0905)
  shell 3 (Eu): Tr N=6.9901  μ_S=(-0.8488, -3.1742, +6.1002)  μ_L=(+0.0005, +0.0003, -0.0010)  μ=(-0.8483, -3.1739, +6.0992)



Our DFT code, high-frequency dielectric tensor by linear response in HSE06, polymorph S790, and the hybrid's share of exact exchange
  3.198   -0.066   -0.101
 -0.066    3.564    0.004
 -0.101    0.004    3.557
3 / trace = 3 / 10.319 = 0.291
Our DFT code warned that the k-mesh looks too coarse for this response.

On the structure relaxed in r2SCAN+EpsX+D4, polymorph S790 (60 atoms, P1, 14.493 Å³ an atom). The gaps are between the points of a coarse k-mesh, and so are upper limits
method and order              E (eV)         gap (eV)  net moment (μB)  moments (μB)
r2SCAN+EpsX+D4, lowest order  -168593.98621  3.949     28.0             Eu +6.81,+6.85,+6.85,+6.85
HSE06+D4, lowest order        -168375.81757  2.334     28.0             Eu +6.77,+6.82,+6.81,+6.81
before this relaxation a finer mesh gave this order a much smaller gap or none, so these gaps may come from the mesh, though this order's earlier HSE06 run had lost part of its moment, which could also explain the difference

The lowest order's own cell after that relaxation, and its moments over 0.3 μB, polymorph S790
a =   6.4998  -0.0034  -0.0102  (Å; length 6.500)
b =   2.7951   9.8152   0.0091  (Å; length 10.205)
c =   1.8933   0.9236  13.6265  (Å; length 13.788)
element  fractional position   moment (μB)
Eu       0.7812 0.1928 0.2321  +6.81
Eu       0.1921 0.1350 0.4441  +6.85
Eu       0.8073 0.8665 0.0571  +6.85
Eu       0.8069 0.5351 0.3968  +6.85

Starting structure, polymorph S803, as r²SCAN+rVV10 relaxed it
atoms  volume (Å³ an atom)
60     14.432

Our DFT code, linear response in r²SCAN+U, polymorph S803, in a first state, with U in = Eu 4.0 eV, cell repeated 1×1×1
Crystal: 60 atoms, lattice volume = 865.942 Å³
Eu (atom 56 and its equivalents): n₀ = 6.9937, χ₀ = -0.0174 eV⁻¹, χ = -0.0154 eV⁻¹, U = 7.618 eV
Eu (atom 57 and its equivalents): n₀ = 6.9917, χ₀ = -0.0218 eV⁻¹, χ = -0.0185 eV⁻¹, U = 8.213 eV

Mean energy of the shell's filled levels (eV), polymorph S803, and the U at which r²SCAN+U meets HSE06: U in + (HSE06 − at U in) / (at U in + 1 − at U in)
element  measured from                      HSE06  at U in  at U in + 1  U (eV)
Eu       the mean of the filled O p levels  6.227  5.323    4.884        1.94

Our DFT code, linear response in r²SCAN+U, polymorph S803, in the lowest state of an earlier search, with U in = Eu 1.94 eV, cell repeated 1×1×1
Crystal: 60 atoms, lattice volume = 865.942 Å³
Eu (atom 56 and its equivalents): n₀ = 6.9735, χ₀ = -0.0575 eV⁻¹, χ = -0.0385 eV⁻¹, U = 8.601 eV
Eu (atom 57 and its equivalents): n₀ = 6.9649, χ₀ = -0.0856 eV⁻¹, χ = -0.0495 eV⁻¹, U = 8.537 eV

Our DFT code, linear response in r²SCAN+U, polymorph S803, in the lowest state of an earlier search, with U in = Eu 8.57 eV, cell repeated 1×1×1
Crystal: 60 atoms, lattice volume = 865.942 Å³
Eu (atom 56 and its equivalents): n₀ = 7.0041, χ₀ = -0.0048 eV⁻¹, χ = -0.0047 eV⁻¹, U = 2.949 eV
Eu (atom 57 and its equivalents): n₀ = 7.0042, χ₀ = -0.0052 eV⁻¹, χ = -0.0051 eV⁻¹, U = 3.706 eV

Mean energy of the shell's filled levels (eV), polymorph S803, and the U at which r²SCAN+U meets HSE06: U in + (HSE06 − at U in) / (at U in + 1 − at U in)
element  measured from                      HSE06  at U in  at U in + 1  U (eV)
Eu       the mean of the filled O p levels  6.227  3.183    2.694        2.35

Our DFT code, linear response in r²SCAN+U, polymorph S803, in the lowest state of the search below, with U in = Eu 2.35 eV, cell repeated 1×1×1
Crystal: 60 atoms, lattice volume = 865.942 Å³
Eu (atom 56 and its equivalents): n₀ = 6.9796, χ₀ = -0.0429 eV⁻¹, χ = -0.0314 eV⁻¹, U = 8.548 eV
Eu (atom 57 and its equivalents): n₀ = 6.9730, χ₀ = -0.0617 eV⁻¹, χ = -0.0403 eV⁻¹, U = 8.621 eV

U by element, polymorph S803. The U used comes from the state before the last search, as the mean over that element's sites, and the last column is how far it moves when recalculated in that search's lowest state
element  U used (eV)  from              change (eV)
Eu       2.35         matched to HSE06  6.23
Eu's change is to a value by linear response, so it mixes two definitions of U

Occupation-matrix control in r²SCAN+U, polymorph S803, Eu with 7 electrons: 1 of 1 starts converged (its two orbital bases give 1 distinct high-spin filling), and the lowest 1 are listed
start                                              above lowest (eV an ion)  gap (eV)  moments (μB)
↑ x3 y3 z3 x(y2-z2) y(z2-x2) z(x2-y2) xyz, ↓ none  0.0000                    0.73      Eu |m| 6.75 to 6.77

Our DFT code, U-ramping in r²SCAN+U, polymorph S803 (some columns)
ramp step   1: up U = 0.0000 eV  F+E_penalty+E_count = -168628.61605544 eV  (n_scf = 31, accepted)
ramp step   2: up U = 0.2500 eV  F+E_penalty+E_count = -168628.54647378 eV  (n_scf = 13, accepted)
ramp step   3: up U = 0.5000 eV  F+E_penalty+E_count = -168628.48214277 eV  (n_scf = 13, accepted)
ramp step   4: up U = 1.0000 eV  F+E_penalty+E_count = -168628.36796921 eV  (n_scf = 14, accepted)
ramp step   5: up U = 1.5000 eV  F+E_penalty+E_count = -168628.27069762 eV  (n_scf = 13, accepted)
ramp step   6: up U = 2.2500 eV  F+E_penalty+E_count = -168628.14981974 eV  (n_scf = 13, accepted)
ramp step   7: up U = 2.3500 eV  F+E_penalty+E_count = -168628.13553766 eV  (n_scf = 11, accepted)

The routes to the ground state at that U, polymorph S803. Each is named for its start, which the run is free to leave. The fillings tried have the nominal charge's count of electrons, or one within an electron of it. Where none of them beat the state that the search began with, an element's lowest filling is that state's
route                          E (eV)         gap (eV)  moments (μB)
lowest of all                  -168628.13554  0.729     Eu +6.77,+6.75,+6.77,+6.75
each element's lowest filling  -168628.13554  0.73      Eu +6.77,+6.75,+6.77,+6.75
Our code's search              -168628.13554  0.73      Eu +6.77,+6.75,+6.77,+6.75
U-ramping                      -168628.13554  0.729     Eu +6.77,+6.75,+6.77,+6.75

The state that goes on, after relaxation of the cell and atoms in r²SCAN+U+D4, polymorph S803
state      atoms  volume (Å³ an atom)  space group  E (eV)         gap (eV)  moments (μB)
filling 1  60     14.685               P-1          -168633.59664  0.967     Eu +6.79,+6.78,+6.79,+6.78

The primitive cell to which the supercells and wavevectors below refer, and its spins, polymorph S803
a =   6.4970   0.0004  -0.0052  (Å; length 6.497)
b =  -2.3415   9.9612   0.0059  (Å; length 10.233)
c =  -3.1850  -0.7745  13.6165  (Å; length 14.005)
element  fractional position   moment (μB)
Eu       0.7192 0.2010 0.5262  +6.79
Eu       0.3657 0.8527 0.1897  +6.78
Eu       0.2814 0.7994 0.4736  +6.79
Eu       0.6352 0.1475 0.8101  +6.78

Collinear spin orders in r²SCAN+U, polymorph S803: the lowest 14 of 15, each against parallel spins in its own supercell (rows of the matrix on the primitive cell)
supercell    spins     above parallel (meV a primitive cell)  gap (eV)
100/010/002  uuuudddd  0.068                                  0.96
100/011/002  uuuudddd  0.506                                  0.98
110/020/001  udduduud  0.647                                  0.93
100/010/001  uddu      0.669                                  0.97
101/010/002  uuuudddd  0.770                                  0.94
101/010/002  udduduud  0.772                                  0.93
110/020/001  uuuudddd  0.888                                  0.94
100/010/001  uudu      0.952                                  0.96
101/010/002  uudddduu  1.120                                  0.93
100/011/002  ududdudu  1.206                                  0.98
110/020/001  ududdudu  1.232                                  0.93
110/020/001  uudddduu  1.333                                  0.93
100/010/001  uudd      1.359                                  0.97
100/010/001  udud      1.372                                  0.96

The order that is called the lowest from here on, polymorph S803
uuuu in 100/010/001

Heisenberg fit, E = −Σ J s·s′ over pairs of unit spins within 7.0 Å, polymorph S803: 15 orders, rms energy 1.028 meV, rms miss of an order that is left out 0.136 meV
pair   distance (Å)  pairs a cell  J (meV)  error (meV)
Eu–Eu  4.16–4.16     2             0.194    0.013
Eu–Eu  4.38–4.38     1             0.064    0.024
Eu–Eu  5.61–5.61     2             0.062    0.012
Eu–Eu  6.23–6.23     1             0.060    0.020
Eu–Eu  6.50–6.51     8             0.035    0.004

Our DFT code, HSE06, polymorph S803, the lowest order, run in supercell 100/010/002
Crystal: 120 atoms, lattice volume = 1762.200 Å³
Magnetization: 56.0000 μB (624.0000 up, 568.0000 down)
Absolute magnetization: 56.5832 μB (∫|ρ↑−ρ↓|, with the PAW one-centre terms)
E sigma→0 (E₀):  -336727.713813 eV

Our DFT code, HSE06, polymorph S803, a rival (uuuudddd in 100/010/002), run in supercell 100/010/002
Crystal: 120 atoms, lattice volume = 1762.200 Å³
Magnetization: 0.0000 μB (596.0000 up, 596.0000 down)
Absolute magnetization: 56.5776 μB (∫|ρ↑−ρ↓|, with the PAW one-centre terms)
E sigma→0 (E₀):  -336727.713782 eV

That rival above the lowest order, polymorph S803. It is the closest among the orders that fit one supercell with the lowest, kept their moments before the hybrid and differ from it in the fitted pairs' alignments. The hybrid's difference is rounded to a hundredth of a meV
functional  meV a primitive cell
r²SCAN+U    0.068
HSE06       0.020

Classical Monte Carlo on the fitted couplings, without anisotropy, polymorph S803. The order parameter m is the root of the spins' share in their strongest wavevector, and the other columns are the largest cell's. χ is from the net moment's mean square with nothing subtracted, so in a cell with a net moment it grows with the cell
T (K)  m, 512 spins  m, 960 spins  m, 3840 spins  C (k_B a spin)  χ (μB/T a spin)  net moment / saturation  wavevector
0.27   0.890         0.888         0.879          1.35            1.13e+05         0.879                    0 0 0
0.359  0.850         0.845         0.836          1.10            7.7e+04          0.836                    0 0 0
0.476  0.791         0.781         0.773          1.25            4.97e+04         0.773                    0 0 0
0.632  0.702         0.688         0.676          1.31            2.86e+04         0.675                    0 0 0
0.839  0.514         0.498         0.461          1.44            1e+04            0.460                    0 0 0
1.11   0.258         0.204         0.119          1.05            189              0.068                    0 0.1 0
1.48   0.204         0.159         0.088          0.72            43.7             0.037                    0 0.1 0
1.96   0.185         0.141         0.076          0.35            18.8             0.028                    0 0.1 0

Peaks in that Monte Carlo, polymorph S803
spins  peak of m's variance (K)  maximum of smoothed C (K)  its height (k_B a spin)
512    0.9                       0.839                      1.77
960    0.9                       0.9                        1.79
3840   0.9                       0.9                        1.81
peak of m's variance for 8 sets of couplings drawn from the fit's errors, each cooled through half as many temperatures, 512 spins (K): 0.89, 0.96, 0.97, 0.93, 0.95, 0.99, 0.95, 0.93
their standard deviation (K): 0.03
m at the lowest temperature (0.04 K), from the smallest cell to the largest: 0.985, 0.984, 0.983
the largest cell's strongest wavevector at the 44 temperatures below the peak: 0 0 0 at 44
its highest m there: 0.983

The lowest order after its own relaxation in r²SCAN+U+D4, polymorph S803
state         atoms  volume (Å³ an atom)  space group  E (eV)         gap (eV)  moments (μB)
lowest order  60     14.685               P-1          -168633.59664  0.967     Eu +6.79,+6.78,+6.79,+6.78



Our DFT code, the lowest of the runs with spin–orbit coupling, polymorph S803. Fully relativistic potentials give this energy a zero of its own
Magnetization: |M| = 27.9011 μB,  M = (+0.5469, +11.3870, +25.4658) μB
E sigma→0 (E₀):  -168465.386152 eV
--- Hubbard shell moments (per corrected site; Tr N in electrons; μ in μ_B) ---
  shell 0 (Eu): Tr N=6.9865  μ_S=(+0.1357, +2.8256, +6.3194)  μ_L=(+0.0001, -0.0025, -0.0032)  μ=(+0.1358, +2.8231, +6.3162)
  shell 1 (Eu): Tr N=6.9840  μ_S=(+0.1356, +2.8236, +6.3150)  μ_L=(-0.0007, -0.0026, -0.0062)  μ=(+0.1349, +2.8210, +6.3088)
  shell 2 (Eu): Tr N=6.9865  μ_S=(+0.1357, +2.8256, +6.3194)  μ_L=(+0.0001, -0.0025, -0.0032)  μ=(+0.1358, +2.8231, +6.3162)
  shell 3 (Eu): Tr N=6.9841  μ_S=(+0.1356, +2.8236, +6.3151)  μ_L=(-0.0007, -0.0026, -0.0062)  μ=(+0.1349, +2.8210, +6.3090)



Our DFT code, high-frequency dielectric tensor by linear response in HSE06, polymorph S803, and the hybrid's share of exact exchange
  3.224    0.107   -0.023
  0.107    3.588   -0.011
 -0.023   -0.011    3.542
3 / trace = 3 / 10.355 = 0.29
Our DFT code warned that the k-mesh looks too coarse for this response.

On the structure relaxed in r2SCAN+EpsX+D4, polymorph S803 (60 atoms, P-1, 14.445 Å³ an atom). The gaps are between the points of a coarse k-mesh, and so are upper limits
method and order              E (eV)         gap (eV)  net moment (μB)  moments (μB)
r2SCAN+EpsX+D4, lowest order  -168594.23379  4.13      28.0             Eu +6.85,+6.84,+6.85,+6.84
HSE06+D4, lowest order        -168375.92183  2.477     28.0             Eu +6.81,+6.81,+6.81,+6.81

The lowest order's own cell after that relaxation, and its moments over 0.3 μB, polymorph S803
a =   6.4757   0.0131  -0.0533  (Å; length 6.476)
b =  -2.3143   9.8786   0.0140  (Å; length 10.146)
c =  -3.2769  -0.7873  13.5697  (Å; length 13.982)
element  fractional position   moment (μB)
Eu       0.7193 0.2042 0.5262  +6.85
Eu       0.3820 0.8701 0.1930  +6.84
Eu       0.2815 0.7962 0.4735  +6.85
Eu       0.6189 0.1302 0.8068  +6.84

Starting structure, polymorph S876, from a relaxation in r²SCAN+rVV10 that didn't meet its tolerances
atoms  volume (Å³ an atom)
60     14.626

Our DFT code, linear response in r²SCAN+U, polymorph S876, in a first state, with U in = Eu 4.0 eV, cell repeated 1×1×1
Crystal: 60 atoms, lattice volume = 877.572 Å³
Eu (atom 56 and its equivalents): n₀ = 6.9892, χ₀ = -0.0271 eV⁻¹, χ = -0.0221 eV⁻¹, U = 8.461 eV
Eu (atom 57 and its equivalents): n₀ = 6.9882, χ₀ = -0.0293 eV⁻¹, χ = -0.0235 eV⁻¹, U = 8.479 eV
Eu (atom 58 and its equivalents): n₀ = 6.9842, χ₀ = -0.0375 eV⁻¹, χ = -0.0285 eV⁻¹, U = 8.443 eV
Eu (atom 59 and its equivalents): n₀ = 6.9917, χ₀ = -0.0228 eV⁻¹, χ = -0.0191 eV⁻¹, U = 8.491 eV

Our DFT code, linear response in r²SCAN+U, polymorph S876, in the lowest state of an earlier search, with U in = Eu 8.47 eV, cell repeated 1×1×1
Crystal: 60 atoms, lattice volume = 877.572 Å³
Eu (atom 56 and its equivalents): n₀ = 7.0036, χ₀ = -0.0053 eV⁻¹, χ = -0.0052 eV⁻¹, U = 4.017 eV
Eu (atom 57 and its equivalents): n₀ = 7.0035, χ₀ = -0.0054 eV⁻¹, χ = -0.0053 eV⁻¹, U = 4.119 eV
Eu (atom 58 and its equivalents): n₀ = 7.0030, χ₀ = -0.0058 eV⁻¹, χ = -0.0056 eV⁻¹, U = 4.631 eV
Eu (atom 59 and its equivalents): n₀ = 7.0042, χ₀ = -0.0053 eV⁻¹, χ = -0.0052 eV⁻¹, U = 4.567 eV

Mean energy of the shell's filled levels (eV), polymorph S876, and the U at which r²SCAN+U meets HSE06: U in + (HSE06 − at U in) / (at U in + 1 − at U in)
element  measured from                      HSE06  at U in  at U in + 1  U (eV)
Eu       the mean of the filled O p levels  6.288  3.321    2.834        2.38

Our DFT code, linear response in r²SCAN+U, polymorph S876, in the lowest state of an earlier search, with U in = Eu 2.38 eV, cell repeated 1×1×1
Crystal: 60 atoms, lattice volume = 877.572 Å³
Eu (atom 56 and its equivalents): n₀ = 6.9628, χ₀ = -0.1263 eV⁻¹, χ = -0.0613 eV⁻¹, U = 8.408 eV
Eu (atom 57 and its equivalents): n₀ = 6.9597, χ₀ = -0.1370 eV⁻¹, χ = -0.0642 eV⁻¹, U = 8.269 eV
Eu (atom 58 and its equivalents): n₀ = 6.9484, χ₀ = -0.1813 eV⁻¹, χ = -0.0744 eV⁻¹, U = 7.915 eV
Eu (atom 59 and its equivalents): n₀ = 6.9717, χ₀ = -0.0831 eV⁻¹, χ = -0.0483 eV⁻¹, U = 8.658 eV

Our DFT code, linear response in r²SCAN+U, polymorph S876, in the lowest state of the search below, with U in = Eu 8.31 eV, cell repeated 1×1×1
Crystal: 60 atoms, lattice volume = 877.572 Å³
Eu (atom 56 and its equivalents): n₀ = 7.0035, χ₀ = -0.0055 eV⁻¹, χ = -0.0054 eV⁻¹, U = 4.191 eV
Eu (atom 57 and its equivalents): n₀ = 7.0033, χ₀ = -0.0056 eV⁻¹, χ = -0.0055 eV⁻¹, U = 4.295 eV
Eu (atom 58 and its equivalents): n₀ = 7.0028, χ₀ = -0.0060 eV⁻¹, χ = -0.0058 eV⁻¹, U = 4.807 eV
Eu (atom 59 and its equivalents): n₀ = 7.0040, χ₀ = -0.0055 eV⁻¹, χ = -0.0053 eV⁻¹, U = 4.719 eV

Mean energy of the shell's filled levels (eV), polymorph S876, and the U at which r²SCAN+U meets HSE06: U in + (HSE06 − at U in) / (at U in + 1 − at U in)
element  measured from                      HSE06  at U in  at U in + 1  U (eV)
Eu       the mean of the filled O p levels  6.288  3.399    2.913        2.37



Occupation-matrix control in r²SCAN+U, polymorph S876, Eu with 7 electrons: 1 of 1 starts converged (its two orbital bases give 1 distinct high-spin filling), and the lowest 1 are listed
start                                              above lowest (eV an ion)  gap (eV)  moments (μB)
↑ x3 y3 z3 x(y2-z2) y(z2-x2) z(x2-y2) xyz, ↓ none  0.0000                    2.83      Eu |m| 6.78 to 6.80

Our DFT code, U-ramping in r²SCAN+U, polymorph S876 (some columns)
ramp step   1: up U = 0.0000 eV  F+E_penalty+E_count = -168628.52431545 eV  (n_scf = 36, accepted)
ramp step   2: up U = 0.2500 eV  F+E_penalty+E_count = -168628.43936931 eV  (n_scf = 18, accepted)
ramp step   3: up U = 0.5000 eV  F+E_penalty+E_count = -168628.35916360 eV  (n_scf = 17, accepted)
ramp step   4: up U = 1.0000 eV  F+E_penalty+E_count = -168628.21342403 eV  (n_scf = 17, accepted)
ramp step   5: up U = 1.5000 eV  F+E_penalty+E_count = -168628.08752458 eV  (n_scf = 16, accepted)
ramp step   6: up U = 2.2500 eV  F+E_penalty+E_count = -168627.93387268 eV  (n_scf = 15, accepted)
ramp step   7: up U = 3.0000 eV  F+E_penalty+E_count = -168627.81507024 eV  (n_scf = 14, accepted)
ramp step   8: up U = 3.7500 eV  F+E_penalty+E_count = -168627.72033479 eV  (n_scf = 13, accepted)
ramp step   9: up U = 4.5000 eV  F+E_penalty+E_count = -168627.64120579 eV  (n_scf = 12, accepted)
ramp step  10: up U = 5.2500 eV  F+E_penalty+E_count = -168627.57260731 eV  (n_scf = 12, accepted)
ramp step  11: up U = 6.0000 eV  F+E_penalty+E_count = -168627.51160207 eV  (n_scf = 12, accepted)
ramp step  12: up U = 6.7500 eV  F+E_penalty+E_count = -168627.45639037 eV  (n_scf = 11, accepted)
ramp step  13: up U = 7.5000 eV  F+E_penalty+E_count = -168627.40579108 eV  (n_scf = 11, accepted)
ramp step  14: up U = 8.2500 eV  F+E_penalty+E_count = -168627.35898251 eV  (n_scf = 10, accepted)
(the later steps, up to the full U, are left out; the next table has where the ramp ended)

The routes to the ground state at that U, polymorph S876. Each is named for its start, which the run is free to leave. The fillings tried have the nominal charge's count of electrons, or one within an electron of it. Where none of them beat the state that the search began with, an element's lowest filling is that state's
route                          E (eV)         gap (eV)  moments (μB)
lowest of all                  -168627.35538  2.827     Eu +6.80,+6.79,+6.78,+6.78
each element's lowest filling  -168627.35538  2.827     Eu +6.80,+6.79,+6.78,+6.78
Our code's search              -168627.35538  2.827     Eu +6.80,+6.79,+6.78,+6.78
U-ramping                      -168627.35538  2.827     Eu +6.80,+6.79,+6.78,+6.78

The state that goes on, after relaxation of the cell and atoms in r²SCAN+U+D4, polymorph S876
state      atoms  volume (Å³ an atom)  space group  E (eV)         gap (eV)  moments (μB)
filling 1  60     14.964               P1           -168633.05905  3.818     Eu +6.82,+6.82,+6.82,+6.80

The primitive cell to which the supercells and wavevectors below refer, and its spins, polymorph S876
a =   8.9941   0.0119   0.0009  (Å; length 8.994)
b =   0.6181  10.5616  -0.0327  (Å; length 10.580)
c =   0.6218   4.7391   9.4376  (Å; length 10.579)
element  fractional position   moment (μB)
Eu       0.5126 0.2882 0.5403  +6.82
Eu       0.5135 0.7878 0.0404  +6.82
Eu       0.8219 0.3756 0.1282  +6.82
Eu       0.8516 0.4389 0.7052  +6.80

Collinear spin orders in r²SCAN+U, polymorph S876: the lowest 14 of 21, each against parallel spins in its own supercell (rows of the matrix on the primitive cell)
supercell    spins     above parallel (meV a primitive cell)  gap (eV)
101/011/002  uuuddddu  0.020                                  3.82
200/010/001  uuuudddd  0.026                                  3.83
101/011/002  uuuudddd  0.072                                  3.84
100/010/001  uuud      0.075                                  3.86
200/010/001  uuuddddu  0.075                                  3.86
100/010/001  uddd      0.181                                  3.82
101/011/002  udduduud  0.184                                  3.82
101/011/002  ududdudu  0.196                                  3.83
200/010/001  uduududd  0.202                                  3.83
100/010/001  uduu      0.209                                  3.83
100/010/001  udud      0.214                                  3.85
200/010/001  ududdudu  0.223                                  3.86
101/011/002  uduududd  0.233                                  3.84
101/011/002  uududdud  0.234                                  3.82
